# Phonons of YZn in DFT: Y12ZnSn4

Calculated with VASP (r²SCAN+rVV10) and phonopy.

## The displacements

| Run | Atom | Displacement (Å) | Energy above the undisplaced cell (meV) | Restoring force over displacement (eV/Å²) | Electronic steps |
| --- | --- | --- | --- | --- | --- |
| 1 | Zn 1 | 0.0141 0.0141 0.0000 | 0.64 | 3.163 | 16 |
| 2 | Y 17 | 0.0141 0.0141 0.0000 | 1.06 | 5.315 | 15 |
| 3 | Zn 1 | −0.0141 −0.0141 0.0000 | 0.64 | 3.162 | 14 |
| 4 | Y 17 | −0.0141 −0.0141 0.0000 | 1.07 | 5.327 | 13 |

## The run that the report quotes

```
DAV:   7    -0.469607399104E+03    0.43567E-04   -0.11487E-02 12168   0.216E+00    0.143E-01
DAV:   8    -0.469607560514E+03   -0.16141E-03   -0.43522E-03 14256   0.529E-01    0.496E-02
DAV:   9    -0.469607617358E+03   -0.56844E-04   -0.87067E-04 12104   0.652E-01    0.162E-02
DAV:  10    -0.469607649485E+03   -0.32127E-04   -0.27611E-04 11208   0.156E-01    0.102E-02
DAV:  11    -0.469607664920E+03   -0.15435E-04   -0.66815E-05 11496   0.705E-02    0.633E-03
DAV:  12    -0.469607668672E+03   -0.37523E-05   -0.71116E-06  8992   0.482E-02    0.369E-03
DAV:  13    -0.469607668395E+03    0.27753E-06   -0.67233E-07  5624   0.320E-02
   1 F= -.46960767E+03 E0= -.46950827E+03  d E =-.198795E+00
```

```
  FREE ENERGIE OF THE ION-ELECTRON SYSTEM (eV)
  ---------------------------------------------------
  free  energy   TOTEN  =      -469.60766839 eV

  energy  without entropy=     -469.40887348  energy(sigma->0) =     -469.50827094
 POSITION                                       TOTAL-FORCE (eV/Angst)
 -----------------------------------------------------------------------------------
      8.88559      1.77712     -5.33135        -0.010976     -0.010976     -0.011639
      5.33135      1.77712      1.77712         0.000165      0.000100      0.000049
      8.88559      1.77712      1.77712        -0.000899     -0.000899     -0.001041
     12.43983      1.77712      1.77712         0.000881      0.000805     -0.000123
     15.99406      5.33135      1.77712         0.000100      0.000165      0.000049
     12.43983      5.33135     -5.33135        -0.011522     -0.011522      0.012558
      8.88559      5.33135      1.77712         0.000805      0.000881     -0.000123
     12.43983      5.33135      1.77712        -0.000982     -0.000982      0.001101
      8.88559      1.77712     -1.77712        -0.000899     -0.000899      0.001041
     12.43983      1.77712     -1.77712         0.000881      0.000805      0.000123
      8.88559      1.77712      5.33135        -0.010976     -0.010976      0.011639
      5.33135      1.77712     -1.77712         0.000165      0.000100     -0.000049
      8.88559      5.33135     -1.77712         0.000805      0.000881      0.000123
     12.43983      5.33135     -1.77712        -0.000982     -0.000982     -0.001101
     15.99406      5.33135     -1.77712         0.000100      0.000165     -0.000049
     12.43983      5.33135      5.33135        -0.011522     -0.011522     -0.012558
      7.09433      7.09433      0.00000         0.075328      0.075328      0.000000
      3.55424      0.00000      0.00000        -0.018142      0.000114      0.000000
      7.10847      0.00000      0.00000         0.001495      0.001495      0.000000
     10.66271      0.00000      0.00000        -0.018180      0.000264      0.000000
     14.21694      3.55424      0.00000         0.000114     -0.018142     -0.000000
      3.55424      3.55424      0.00000         0.006829      0.006829      0.000000
      7.10847      3.55424      0.00000         0.000264     -0.018180     -0.000000
     10.66271      3.55424      0.00000         0.000616      0.000616      0.000000
      7.10847      0.00000     -3.55424         0.000197      0.000197     -0.000346
      3.55424      0.00000      3.55424         0.003720     -0.003897      0.003111
      7.10847      0.00000      3.55424         0.000197      0.000197      0.000346
      3.55424      0.00000     -3.55424         0.003720     -0.003897     -0.003111
      7.10847      3.55424     -3.55424        -0.003897      0.003720      0.003111
     10.66271      3.55424     -3.55424        -0.001754     -0.001754      0.000083
      7.10847      3.55424      3.55424        -0.003897      0.003720     -0.003111
     10.66271      3.55424      3.55424        -0.001754     -0.001754     -0.000083
 -----------------------------------------------------------------------------------
    total drift:                                0.000047      0.000047     -0.000000
```

## Frequencies at the wave vectors that the supercell holds, in THz

(0.000, 0.500, 0.500): 1.53 1.53 1.62 3.76 5.46 5.46

(−0.250, 0.250, 0.250): 2.67 2.67 2.83 3.97 4.55 4.55

(0.500, 0.500, 0.500): 2.95 2.95 2.95 4.89 4.89 4.89

(0.000, 0.000, 0.500): 3.06 3.17 3.17 3.72 3.72 4.29
